# A search for the easiest hydrolysis for F1-1: Er3Bi8Sb

Its self-consistent runs, the preliminary ones and those for corrections included. Energies and band edges depend on the cutoff and k-points, and different programs and functionals share no zero
| Program | Functional | Cutoff (eV) | Cell | Å³/atom | k-points | Energy (eV) | Pressure (GPa) | Largest force (eV/Å) |
| --- | --- | --- | --- | --- | --- | --- | --- | --- |
| VASP | r2scan+rvv10 (spin, 4f in the core) | 500 | Bi2Er3Sb1 | 29.958 | 7 | −249.05694 |  | 0.0378 |
| VASP | r2scan+rvv10 (4f in the core) | 600 | Bi2Er3Sb1 | 29.609 | 10 | −248.98572 | −0.036 | 0.0053 |
| VASP | r2scan+rvv10 (spin, 4f in the core) | 500 | Bi2Er3Sb1 | 29.609 | 19 | −248.99784 |  | 0.0073 |
| VASP | r2scan+rvv10 (4f in the core) | 500 | Bi2Er3Sb1 | 29.609 | 19 | −248.99785 |  | 0.0073 |
| VASP | r2scan+rvv10 (4f in the core) | 600 | Bi2Er3Sb1 | 29.609 | 31 | −248.99803 | −0.026 | 0.0020 |
| VASP | r2scan+rvv10 (spin, 4f in the core) | 500 | Er1Bi1 | 30.488 | 8 | −93.61970 |  | 0.0000 |
| VASP | r2scan+rvv10 (4f in the core) | 600 | Er1Bi1 | 30.141 | 20 | −93.66383 | −0.021 | 0.0000 |
| VASP | r2scan+rvv10 (spin, 4f in the core) | 500 | Er1Bi1 | 30.141 | 35 | −93.65984 |  | 0.0000 |
| VASP | r2scan+rvv10 (4f in the core) | 500 | Er1Bi1 | 30.141 | 35 | −93.65984 |  | 0.0000 |
| VASP | r2scan+rvv10 (4f in the core) | 600 | Er1Bi1 | 30.141 | 72 | −93.66587 | −0.040 | 0.0000 |
| VASP | r2scan+rvv10 (spin, 4f in the core) | 500 | Er5Sb4Bi1 | 29.444 | 5 | −340.25155 |  | 0.0893 |
| VASP | r2scan+rvv10 (4f in the core) | 600 | Er5Sb4Bi1 | 28.896 | 5 | −340.28909 | 0.014 | 0.0176 |
| VASP | r2scan+rvv10 (spin, 4f in the core) | 500 | Er5Sb4Bi1 | 28.896 | 14 | −340.37995 |  | 0.0302 |
| VASP | r2scan+rvv10 (4f in the core) | 500 | Er5Sb4Bi1 | 28.896 | 14 | −340.37995 |  | 0.0311 |
| VASP | r2scan+rvv10 (4f in the core) | 600 | Er5Sb4Bi1 | 28.896 | 24 | −340.35257 | −0.043 | 0.0106 |
| VASP | r2scan+rvv10 (spin, 4f in the core) | 500 | Bi1Er3Sb2 | 29.564 | 7 | −217.06347 |  | 0.0416 |
| VASP | r2scan+rvv10 (4f in the core) | 600 | Bi1Er3Sb2 | 29.068 | 10 | −216.99474 | 0.002 | 0.0042 |
| VASP | r2scan+rvv10 (spin, 4f in the core) | 500 | Bi1Er3Sb2 | 29.068 | 19 | −217.00798 |  | 0.0073 |
| VASP | r2scan+rvv10 (4f in the core) | 500 | Bi1Er3Sb2 | 29.068 | 19 | −217.00798 |  | 0.0074 |
| VASP | r2scan+rvv10 (4f in the core) | 600 | Bi1Er3Sb2 | 29.068 | 31 | −217.00690 | 0.011 | 0.0025 |
| VASP | r2scan+rvv10 (spin, 4f in the core) | 500 | Sb5Bi1Er6 | 29.317 | 9 | −402.10386 |  | 0.0382 |
| VASP | r2scan+rvv10 (4f in the core) | 600 | Sb5Bi1Er6 | 28.767 | 10 | −402.07844 | 0.006 | 0.0062 |
| VASP | r2scan+rvv10 (spin, 4f in the core) | 500 | Sb5Bi1Er6 | 28.767 | 30 | −402.00353 |  | 0.0051 |
| VASP | r2scan+rvv10 (4f in the core) | 500 | Sb5Bi1Er6 | 28.767 | 30 | −402.00353 |  | 0.0047 |
| VASP | r2scan+rvv10 (4f in the core) | 600 | Sb5Bi1Er6 | 28.767 | 46 | −402.02012 | 0.119 | 0.0071 |
| VASP | r2scan+rvv10 | 600 | O1H2 | 650.000 | 1 | −15.06425 | −0.002 | 0.0013 |
| VASP | r2scan+rvv10 | 600 | O1H2 | 650.000 | 1 | −15.06426 | −0.002 | 0.0012 |
| VASP | r2scan+rvv10 | 600 | Sb1H3 | 487.500 | 1 | −34.22786 | −0.000 | 0.0032 |
| VASP | r2scan+rvv10 (spin, 4f in the core) | 500 | Er2Bi1O2 | 19.356 | 12 | −151.90782 |  | 0.1244 |
| VASP | r2scan+rvv10 (spin, 4f in the core) | 600 | Er2Bi1O2 | 19.239 | 14 | −151.84785 | −0.008 | 0.0101 |
| VASP | r2scan+rvv10 (4f in the core) | 500 | Er2Bi1O2 | 19.239 | 30 | −151.89597 |  | 0.0044 |
| VASP | r2scan+rvv10 (spin, 4f in the core) | 500 | Er2Bi1O2 | 19.239 | 30 | −151.89597 |  | 0.0053 |
| VASP | r2scan+rvv10 (spin, 4f in the core) | 500 | Er2Bi1O2 | 19.239 | 30 | −151.89597 |  | 0.0066 |
| VASP | r2scan+rvv10 (spin, 4f in the core) | 600 | Er2Bi1O2 | 19.239 | 60 | −151.91585 | −0.133 | 0.0037 |
| VASP | r2scan+rvv10 (spin, 4f in the core) | 600 | Er2Bi1O2 | 19.239 | 60 | −151.91585 | −0.152 | 0.0033 |
